# Phonons of S2 in DFT: Sr3V5F26

Calculated with VASP (r²SCAN+rVV10) and phonopy.

## The displacements

| Run | Atom | Displacement (Å) | Energy above the undisplaced cell (meV) | Restoring force over displacement (eV/Å²) | Electronic steps |
| --- | --- | --- | --- | --- | --- |
| 1 | F 1 | 0.0078 −0.0184 −0.0001 | 0.68 | 4.718 | 31 |
| 2 | F 1 | −0.0200 0.0000 0.0002 | 2.00 | 8.676 | 31 |
| 3 | F 1 | −0.0017 −0.0075 −0.0185 | 2.40 | 11.616 | 31 |
| 4 | F 3 | 0.0078 −0.0184 −0.0001 | 3.13 | 15.047 | 33 |
| 5 | F 3 | −0.0200 0.0000 0.0002 | 2.49 | 13.488 | 32 |
| 6 | F 3 | −0.0017 −0.0075 −0.0185 | 1.01 | 4.699 | 32 |
| 7 | F 5 | 0.0078 −0.0184 −0.0001 | 0.71 | 3.863 | 32 |
| 8 | F 5 | −0.0200 0.0000 0.0002 | 1.48 | 7.548 | 32 |
| 9 | F 5 | −0.0017 −0.0075 −0.0185 | 1.06 | 4.310 | 31 |
| 10 | F 7 | 0.0078 −0.0184 −0.0001 | 2.81 | 14.446 | 34 |
| 11 | F 7 | −0.0200 0.0000 0.0002 | 2.56 | 12.524 | 31 |
| 12 | F 7 | −0.0017 −0.0075 −0.0185 | 0.81 | 4.086 | 32 |
| 13 | F 9 | 0.0078 −0.0184 −0.0001 | 1.67 | 8.489 | 32 |
| 14 | F 9 | −0.0200 0.0000 0.0002 | 0.86 | 3.997 | 31 |
| 15 | F 9 | −0.0017 −0.0075 −0.0185 | 3.55 | 18.596 | 33 |
| 16 | F 11 | 0.0078 −0.0184 −0.0001 | 1.36 | 5.707 | 31 |
| 17 | F 11 | −0.0200 0.0000 0.0002 | 1.31 | 8.665 | 32 |
| 18 | F 11 | −0.0017 −0.0075 −0.0185 | 2.75 | 14.655 | 31 |
| 19 | F 13 | 0.0078 −0.0184 −0.0001 | 2.94 | 13.731 | 31 |
| 20 | F 13 | −0.0200 0.0000 0.0002 | 1.77 | 8.432 | 31 |
| 21 | F 13 | −0.0017 −0.0075 −0.0185 | 0.81 | 4.245 | 33 |
| 22 | F 15 | 0.0078 −0.0184 −0.0001 | 0.93 | 4.907 | 31 |
| 23 | F 15 | −0.0200 0.0000 0.0002 | 2.37 | 10.702 | 34 |
| 24 | F 15 | −0.0017 −0.0075 −0.0185 | 1.81 | 7.943 | 31 |
| 25 | F 17 | 0.0078 −0.0184 −0.0001 | 1.10 | 5.589 | 32 |
| 26 | F 17 | −0.0200 0.0000 0.0002 | 2.46 | 12.520 | 31 |
| 27 | F 17 | −0.0017 −0.0075 −0.0185 | 1.71 | 9.178 | 31 |
| 28 | F 19 | 0.0078 −0.0184 −0.0001 | 1.30 | 5.875 | 32 |
| 29 | F 19 | −0.0200 0.0000 0.0002 | 1.56 | 7.187 | 30 |
| 30 | F 19 | −0.0017 −0.0075 −0.0185 | 2.83 | 14.203 | 32 |
| 31 | F 21 | 0.0078 −0.0184 −0.0001 | 0.97 | 4.202 | 33 |
| 32 | F 21 | −0.0200 0.0000 0.0002 | 1.35 | 7.705 | 32 |
| 33 | F 21 | −0.0017 −0.0075 −0.0185 | 2.87 | 14.107 | 32 |
| 34 | F 23 | 0.0078 −0.0184 −0.0001 | 1.32 | 7.098 | 31 |
| 35 | F 23 | −0.0200 0.0000 0.0002 | 1.30 | 6.819 | 33 |
| 36 | F 23 | −0.0017 −0.0075 −0.0185 | 2.65 | 13.511 | 31 |
| 37 | F 25 | 0.0078 −0.0184 −0.0001 | 1.08 | 4.835 | 31 |
| 38 | F 25 | −0.0200 0.0000 0.0002 | 1.51 | 9.181 | 32 |
| 39 | F 25 | −0.0017 −0.0075 −0.0185 | 2.87 | 14.879 | 32 |
| 40 | F 27 | 0.0078 −0.0184 −0.0001 | 1.16 | 5.289 | 31 |
| 41 | F 27 | −0.0200 0.0000 0.0002 | 2.87 | 14.720 | 31 |
| 42 | F 27 | −0.0017 −0.0075 −0.0185 | 0.94 | 4.034 | 31 |
| 43 | F 29 | 0.0078 −0.0184 −0.0001 | 2.71 | 13.983 | 32 |
| 44 | F 29 | −0.0200 0.0000 0.0002 | 1.67 | 8.204 | 31 |
| 45 | F 29 | −0.0017 −0.0075 −0.0185 | 1.41 | 7.009 | 31 |
| 46 | F 31 | 0.0078 −0.0184 −0.0001 | 2.90 | 15.263 | 31 |
| 47 | F 31 | −0.0200 0.0000 0.0002 | 3.17 | 15.593 | 35 |
| 48 | F 31 | −0.0017 −0.0075 −0.0185 | 0.60 | 3.240 | 32 |
| 49 | F 33 | 0.0078 −0.0184 −0.0001 | 2.20 | 11.141 | 32 |
| 50 | F 33 | −0.0200 0.0000 0.0002 | 1.84 | 8.512 | 31 |
| 51 | F 33 | −0.0017 −0.0075 −0.0185 | 0.89 | 4.409 | 33 |
| 52 | F 35 | 0.0078 −0.0184 −0.0001 | 2.91 | 14.803 | 31 |
| 53 | F 35 | −0.0200 0.0000 0.0002 | 0.91 | 4.437 | 31 |
| 54 | F 35 | −0.0017 −0.0075 −0.0185 | 1.12 | 5.151 | 31 |
| 55 | F 37 | 0.0078 −0.0184 −0.0001 | 1.27 | 6.804 | 31 |
| 56 | F 37 | −0.0200 0.0000 0.0002 | 3.11 | 14.711 | 32 |
| 57 | F 37 | −0.0017 −0.0075 −0.0185 | 1.72 | 9.063 | 33 |
| 58 | F 39 | 0.0078 −0.0184 −0.0001 | 0.84 | 3.912 | 33 |
| 59 | F 39 | −0.0200 0.0000 0.0002 | 1.66 | 8.006 | 32 |
| 60 | F 39 | −0.0017 −0.0075 −0.0185 | 0.85 | 4.997 | 32 |
| 61 | F 41 | 0.0078 −0.0184 −0.0001 | 1.64 | 7.849 | 32 |
| 62 | F 41 | −0.0200 0.0000 0.0002 | 1.41 | 7.773 | 32 |
| 63 | F 41 | −0.0017 −0.0075 −0.0185 | 2.08 | 10.840 | 30 |
| 64 | F 43 | 0.0078 −0.0184 −0.0001 | 2.67 | 12.811 | 34 |
| 65 | F 43 | −0.0200 0.0000 0.0002 | 3.41 | 17.368 | 31 |
| 66 | F 43 | −0.0017 −0.0075 −0.0185 | 0.64 | 3.188 | 31 |
| 67 | F 45 | 0.0078 −0.0184 −0.0001 | 1.66 | 8.441 | 32 |
| 68 | F 45 | −0.0200 0.0000 0.0002 | 1.20 | 6.054 | 32 |
| 69 | F 45 | −0.0017 −0.0075 −0.0185 | 2.55 | 12.690 | 32 |
| 70 | F 47 | 0.0078 −0.0184 −0.0001 | 1.26 | 5.962 | 32 |
| 71 | F 47 | −0.0200 0.0000 0.0002 | 1.91 | 10.437 | 34 |
| 72 | F 47 | −0.0017 −0.0075 −0.0185 | 1.44 | 7.108 | 32 |
| 73 | F 49 | 0.0078 −0.0184 −0.0001 | 2.71 | 13.142 | 32 |
| 74 | F 49 | −0.0200 0.0000 0.0002 | 0.89 | 4.243 | 32 |
| 75 | F 49 | −0.0017 −0.0075 −0.0185 | 1.11 | 5.647 | 31 |
| 76 | F 51 | 0.0078 −0.0184 −0.0001 | 1.98 | 10.960 | 36 |
| 77 | F 51 | −0.0200 0.0000 0.0002 | 0.91 | 3.645 | 33 |
| 78 | F 51 | −0.0017 −0.0075 −0.0185 | 2.50 | 12.744 | 33 |
| 79 | V 53 | 0.0078 −0.0184 −0.0001 | 7.79 | 38.497 | 33 |
| 80 | V 53 | −0.0200 0.0000 0.0002 | 7.42 | 36.757 | 32 |
| 81 | V 53 | −0.0017 −0.0075 −0.0185 | 6.57 | 32.043 | 33 |
| 82 | V 55 | 0.0078 −0.0184 −0.0001 | 6.11 | 31.273 | 32 |
| 83 | V 55 | −0.0200 0.0000 0.0002 | 7.28 | 35.508 | 31 |
| 84 | V 55 | −0.0017 −0.0075 −0.0185 | 7.86 | 37.707 | 32 |
| 85 | V 57 | 0.0078 −0.0184 −0.0001 | 6.92 | 35.419 | 32 |
| 86 | V 57 | −0.0200 0.0000 0.0002 | 7.03 | 34.303 | 33 |
| 87 | V 57 | −0.0017 −0.0075 −0.0185 | 6.38 | 32.341 | 32 |
| 88 | V 59 | 0.0078 −0.0184 −0.0001 | 6.49 | 32.158 | 32 |
| 89 | V 59 | −0.0200 0.0000 0.0002 | 6.86 | 34.398 | 34 |
| 90 | V 59 | −0.0017 −0.0075 −0.0185 | 7.30 | 36.567 | 32 |
| 91 | V 61 | 0.0078 −0.0184 −0.0001 | 7.04 | 34.626 | 33 |
| 92 | V 61 | −0.0200 0.0000 0.0002 | 7.74 | 39.366 | 32 |
| 93 | V 61 | −0.0017 −0.0075 −0.0185 | 5.22 | 26.143 | 33 |
| 94 | Sr 63 | 0.0078 −0.0184 −0.0001 | 1.25 | 6.258 | 32 |
| 95 | Sr 63 | −0.0200 0.0000 0.0002 | 1.02 | 4.964 | 31 |
| 96 | Sr 63 | −0.0017 −0.0075 −0.0185 | 1.53 | 7.571 | 32 |
| 97 | Sr 65 | 0.0078 −0.0184 −0.0001 | 1.19 | 5.916 | 32 |
| 98 | Sr 65 | −0.0200 0.0000 0.0002 | 0.85 | 4.824 | 32 |
| 99 | Sr 65 | −0.0017 −0.0075 −0.0185 | 0.91 | 4.820 | 32 |
| 100 | Sr 67 | 0.0078 −0.0184 −0.0001 | 1.50 | 7.573 | 32 |
| 101 | Sr 67 | −0.0200 0.0000 0.0002 | 0.96 | 4.317 | 31 |
| 102 | Sr 67 | −0.0017 −0.0075 −0.0185 | 1.27 | 6.471 | 36 |
| 103 | F 1 | −0.0078 0.0184 0.0001 | 1.24 | 4.807 | 31 |
| 104 | F 1 | 0.0200 −0.0000 −0.0002 | 1.53 | 8.847 | 31 |
| 105 | F 1 | 0.0017 0.0075 0.0185 | 2.14 | 11.052 | 31 |
| 106 | F 3 | −0.0078 0.0184 0.0001 | 3.12 | 16.227 | 32 |
| 107 | F 3 | 0.0200 −0.0000 −0.0002 | 2.81 | 13.002 | 33 |
| 108 | F 3 | 0.0017 0.0075 0.0185 | 0.93 | 4.974 | 31 |
| 109 | F 5 | −0.0078 0.0184 0.0001 | 0.83 | 3.762 | 32 |
| 110 | F 5 | 0.0200 −0.0000 −0.0002 | 1.54 | 7.547 | 31 |
| 111 | F 5 | 0.0017 0.0075 0.0185 | 0.66 | 4.276 | 32 |
| 112 | F 7 | −0.0078 0.0184 0.0001 | 2.81 | 13.624 | 31 |
| 113 | F 7 | 0.0200 −0.0000 −0.0002 | 2.60 | 13.292 | 34 |
| 114 | F 7 | 0.0017 0.0075 0.0185 | 0.81 | 4.054 | 31 |
| 115 | F 9 | −0.0078 0.0184 0.0001 | 1.73 | 8.528 | 31 |
| 116 | F 9 | 0.0200 −0.0000 −0.0002 | 0.72 | 3.914 | 33 |
| 117 | F 9 | 0.0017 0.0075 0.0185 | 3.62 | 17.275 | 29 |
| 118 | F 11 | −0.0078 0.0184 0.0001 | 0.92 | 5.676 | 32 |
| 119 | F 11 | 0.0200 −0.0000 −0.0002 | 2.15 | 8.549 | 31 |
| 120 | F 11 | 0.0017 0.0075 0.0185 | 3.36 | 15.965 | 32 |
| 121 | F 13 | −0.0078 0.0184 0.0001 | 2.77 | 14.795 | 35 |
| 122 | F 13 | 0.0200 −0.0000 −0.0002 | 1.55 | 8.136 | 31 |
| 123 | F 13 | 0.0017 0.0075 0.0185 | 0.93 | 4.397 | 31 |
| 124 | F 15 | −0.0078 0.0184 0.0001 | 1.06 | 4.971 | 34 |
| 125 | F 15 | 0.0200 −0.0000 −0.0002 | 2.05 | 11.235 | 31 |
| 126 | F 15 | 0.0017 0.0075 0.0185 | 1.41 | 8.121 | 31 |
| 127 | F 17 | −0.0078 0.0184 0.0001 | 1.15 | 5.557 | 32 |
| 128 | F 17 | 0.0200 −0.0000 −0.0002 | 2.46 | 11.863 | 31 |
| 129 | F 17 | 0.0017 0.0075 0.0185 | 1.96 | 8.995 | 31 |
| 130 | F 19 | −0.0078 0.0184 0.0001 | 1.08 | 6.051 | 32 |
| 131 | F 19 | 0.0200 −0.0000 −0.0002 | 1.32 | 7.196 | 32 |
| 132 | F 19 | 0.0017 0.0075 0.0185 | 3.02 | 15.020 | 32 |
| 133 | F 21 | −0.0078 0.0184 0.0001 | 0.66 | 3.991 | 32 |
| 134 | F 21 | 0.0200 −0.0000 −0.0002 | 1.71 | 7.627 | 32 |
| 135 | F 21 | 0.0017 0.0075 0.0185 | 2.85 | 14.489 | 33 |
| 136 | F 23 | −0.0078 0.0184 0.0001 | 1.58 | 7.419 | 32 |
| 137 | F 23 | 0.0200 −0.0000 −0.0002 | 1.39 | 6.660 | 32 |
| 138 | F 23 | 0.0017 0.0075 0.0185 | 2.91 | 14.381 | 33 |
| 139 | F 25 | −0.0078 0.0184 0.0001 | 0.90 | 5.023 | 33 |
| 140 | F 25 | 0.0200 −0.0000 −0.0002 | 2.11 | 8.922 | 33 |
| 141 | F 25 | 0.0017 0.0075 0.0185 | 2.86 | 13.820 | 33 |
| 142 | F 27 | −0.0078 0.0184 0.0001 | 0.92 | 5.111 | 32 |
| 143 | F 27 | 0.0200 −0.0000 −0.0002 | 3.22 | 15.704 | 32 |
| 144 | F 27 | 0.0017 0.0075 0.0185 | 0.69 | 4.072 | 31 |
| 145 | F 29 | −0.0078 0.0184 0.0001 | 2.73 | 13.238 | 32 |
| 146 | F 29 | 0.0200 −0.0000 −0.0002 | 1.62 | 8.318 | 32 |
| 147 | F 29 | 0.0017 0.0075 0.0185 | 1.41 | 7.099 | 31 |
| 148 | F 31 | −0.0078 0.0184 0.0001 | 3.02 | 14.293 | 34 |
| 149 | F 31 | 0.0200 −0.0000 −0.0002 | 3.38 | 17.141 | 30 |
| 150 | F 31 | 0.0017 0.0075 0.0185 | 0.67 | 3.202 | 32 |
| 151 | F 33 | −0.0078 0.0184 0.0001 | 2.44 | 11.941 | 31 |
| 152 | F 33 | 0.0200 −0.0000 −0.0002 | 1.51 | 8.260 | 31 |
| 153 | F 33 | 0.0017 0.0075 0.0185 | 0.92 | 4.589 | 31 |
| 154 | F 35 | −0.0078 0.0184 0.0001 | 2.82 | 13.680 | 32 |
| 155 | F 35 | 0.0200 −0.0000 −0.0002 | 0.88 | 4.524 | 31 |
| 156 | F 35 | 0.0017 0.0075 0.0185 | 0.97 | 5.289 | 32 |
| 157 | F 37 | −0.0078 0.0184 0.0001 | 1.46 | 6.737 | 32 |
| 158 | F 37 | 0.0200 −0.0000 −0.0002 | 3.02 | 15.948 | 32 |
| 159 | F 37 | 0.0017 0.0075 0.0185 | 1.96 | 9.301 | 35 |
| 160 | F 39 | −0.0078 0.0184 0.0001 | 0.71 | 3.859 | 31 |
| 161 | F 39 | 0.0200 −0.0000 −0.0002 | 1.57 | 8.112 | 31 |
| 162 | F 39 | 0.0017 0.0075 0.0185 | 1.15 | 4.960 | 32 |
| 163 | F 41 | −0.0078 0.0184 0.0001 | 1.52 | 7.906 | 32 |
| 164 | F 41 | 0.0200 −0.0000 −0.0002 | 1.69 | 7.744 | 32 |
| 165 | F 41 | 0.0017 0.0075 0.0185 | 2.18 | 10.579 | 32 |
| 166 | F 43 | −0.0078 0.0184 0.0001 | 2.58 | 13.427 | 31 |
| 167 | F 43 | 0.0200 −0.0000 −0.0002 | 3.21 | 15.785 | 34 |
| 168 | F 43 | 0.0017 0.0075 0.0185 | 0.64 | 3.246 | 33 |
| 169 | F 45 | −0.0078 0.0184 0.0001 | 1.64 | 8.012 | 32 |
| 170 | F 45 | 0.0200 −0.0000 −0.0002 | 1.21 | 6.002 | 33 |
| 171 | F 45 | 0.0017 0.0075 0.0185 | 2.32 | 11.692 | 33 |
| 172 | F 47 | −0.0078 0.0184 0.0001 | 1.10 | 5.814 | 31 |
| 173 | F 47 | 0.0200 −0.0000 −0.0002 | 2.13 | 9.821 | 32 |
| 174 | F 47 | 0.0017 0.0075 0.0185 | 1.37 | 7.035 | 32 |
| 175 | F 49 | −0.0078 0.0184 0.0001 | 2.71 | 13.986 | 31 |
| 176 | F 49 | 0.0200 −0.0000 −0.0002 | 0.83 | 4.392 | 33 |
| 177 | F 49 | 0.0017 0.0075 0.0185 | 1.13 | 5.585 | 31 |
| 178 | F 51 | −0.0078 0.0184 0.0001 | 2.37 | 10.808 | 31 |
| 179 | F 51 | 0.0200 −0.0000 −0.0002 | 0.53 | 3.624 | 31 |
| 180 | F 51 | 0.0017 0.0075 0.0185 | 2.76 | 13.634 | 32 |
| 181 | V 53 | −0.0078 0.0184 0.0001 | 7.50 | 37.953 | 31 |
| 182 | V 53 | 0.0200 −0.0000 −0.0002 | 7.25 | 36.522 | 30 |
| 183 | V 53 | 0.0017 0.0075 0.0185 | 6.43 | 32.885 | 32 |
| 184 | V 55 | −0.0078 0.0184 0.0001 | 6.26 | 30.651 | 34 |
| 185 | V 55 | 0.0200 −0.0000 −0.0002 | 6.85 | 35.231 | 33 |
| 186 | V 55 | 0.0017 0.0075 0.0185 | 7.26 | 37.837 | 32 |
| 187 | V 57 | −0.0078 0.0184 0.0001 | 7.32 | 35.715 | 32 |
| 188 | V 57 | 0.0200 −0.0000 −0.0002 | 6.62 | 33.947 | 37 |
| 189 | V 57 | 0.0017 0.0075 0.0185 | 6.47 | 31.976 | 33 |
| 190 | V 59 | −0.0078 0.0184 0.0001 | 6.43 | 32.486 | 32 |
| 191 | V 59 | 0.0200 −0.0000 −0.0002 | 6.85 | 34.241 | 32 |
| 192 | V 59 | 0.0017 0.0075 0.0185 | 7.25 | 36.193 | 31 |
| 193 | V 61 | −0.0078 0.0184 0.0001 | 6.85 | 34.690 | 30 |
| 194 | V 61 | 0.0200 −0.0000 −0.0002 | 8.01 | 39.453 | 32 |
| 195 | V 61 | 0.0017 0.0075 0.0185 | 5.16 | 25.740 | 35 |
| 196 | Sr 63 | −0.0078 0.0184 0.0001 | 1.27 | 6.296 | 31 |
| 197 | Sr 63 | 0.0200 −0.0000 −0.0002 | 0.97 | 4.921 | 32 |
| 198 | Sr 63 | 0.0017 0.0075 0.0185 | 1.46 | 7.440 | 33 |
| 199 | Sr 65 | −0.0078 0.0184 0.0001 | 1.14 | 5.696 | 33 |
| 200 | Sr 65 | 0.0200 −0.0000 −0.0002 | 1.09 | 4.797 | 34 |
| 201 | Sr 65 | 0.0017 0.0075 0.0185 | 1.02 | 4.886 | 31 |
| 202 | Sr 67 | −0.0078 0.0184 0.0001 | 1.54 | 7.571 | 31 |
| 203 | Sr 67 | 0.0200 −0.0000 −0.0002 | 0.72 | 4.065 | 31 |
| 204 | Sr 67 | 0.0017 0.0075 0.0185 | 1.30 | 6.492 | 32 |

## The run that the report quotes

```
DAV:  26    -0.658171718339E+03    0.75082E-04   -0.15196E-04 17568   0.991E-02    0.723E-02
DAV:  27    -0.658171666893E+03    0.51446E-04   -0.33279E-04 20456   0.141E-01    0.411E-02
DAV:  28    -0.658171681042E+03   -0.14149E-04   -0.28885E-04 20776   0.998E-02    0.273E-02
DAV:  29    -0.658171687703E+03   -0.66611E-05   -0.56032E-05 16008   0.482E-02    0.220E-02
DAV:  30    -0.658171693425E+03   -0.57219E-05   -0.41203E-05  9776   0.381E-02    0.181E-02
DAV:  31    -0.658171698490E+03   -0.50654E-05   -0.41079E-05 17464   0.275E-02    0.178E-02
DAV:  32    -0.658171697132E+03    0.13584E-05   -0.28713E-06  8432   0.198E-02
   1 F= -.65817170E+03 E0= -.65817170E+03  d E =-.351317E-14  mag=    10.0000
```

```
  FREE ENERGIE OF THE ION-ELECTRON SYSTEM (eV)
  ---------------------------------------------------
  free  energy   TOTEN  =      -658.17169713 eV

  energy  without entropy=     -658.17169713  energy(sigma->0) =     -658.17169713
 POSITION                                       TOTAL-FORCE (eV/Angst)
 -----------------------------------------------------------------------------------
     -4.84040     -6.97816     -0.26136         0.011006     -0.009623      0.011538
      0.30478     -6.97914     -0.30402         0.014582     -0.008463      0.005376
     -2.54271     -2.72814     -0.52184        -0.006740     -0.000958      0.002269
     -7.68789     -2.72717     -0.47917        -0.010683      0.000471      0.003221
     -2.61443     -4.69448     -7.81677         0.080508      0.050337     -0.060125
     -7.75961     -4.69350     -7.77410        -0.020050     -0.008908      0.018484
     -5.07396    -10.59807     -5.13655        -0.000029     -0.003420      0.001854
      0.07122    -10.59904     -5.17922         0.003877     -0.003366      0.001694
     -5.21486     -4.91120     -9.88567         0.007377     -0.005909     -0.023797
    -10.36004     -4.91022     -9.84300        -0.001546      0.001985     -0.000502
     -2.89189     -7.41231     -3.24485        -0.012710      0.001973     -0.019672
      2.25329     -7.41329     -3.28752        -0.023668      0.002123     -0.009732
     -1.29021     -4.00283     -3.61978         0.005734      0.008237     -0.011623
     -6.43539     -4.00185     -3.57711         0.001339      0.014541     -0.007518
     -5.35236     -6.91679     -2.70654         0.013222      0.000174      0.015643
     -0.20718     -6.91776     -2.74921         0.004348      0.001789      0.003741
     -2.27536     -7.21441     -0.64218        -0.004693     -0.001000     -0.010359
      2.86982     -7.21538     -0.68485        -0.001092     -0.003737     -0.003271
     -5.12292     -8.60967     -9.46150         0.006815      0.007259     -0.007217
      0.02226     -8.61064     -9.50417         0.005813      0.009122     -0.004021
     -1.30111     -2.86910     -6.04595        -0.008756     -0.002105     -0.003276
     -6.44629     -2.86813     -6.00328        -0.020632      0.011517      0.016704
     -3.30853     -2.76039     -2.86604         0.001645     -0.010400     -0.010797
     -8.45371     -2.75941     -2.82337        -0.005141     -0.006284      0.000886
     -3.25435     -9.00927     -6.48576        -0.005344     -0.000930      0.005561
      1.89083     -9.01024     -6.52843        -0.019138     -0.003211     -0.001507
     -5.17916     -2.78795     -1.13342        -0.004857      0.003624      0.003696
     -0.03398     -2.78893     -1.17609        -0.007616      0.002276      0.005831
     -6.04484     -9.41079     -2.40204         0.001266     -0.005505      0.002879
     -0.89966     -9.41177     -2.44471         0.000575     -0.000595     -0.006328
     -5.04254     -4.87693     -7.04401         0.241345     -0.103967      0.052552
      0.10264     -4.87790     -7.08668        -0.027187      0.000035     -0.002705
     -3.80640     -9.08239     -1.47605         0.006949     -0.002586     -0.002054
      1.33878     -9.08337     -1.51871         0.008681     -0.001546     -0.001967
     -3.56088     -5.35087     -1.79870         0.003005      0.001046      0.003708
      1.58430     -5.35185     -1.84137         0.000361      0.000693      0.004135
     -5.79129     -8.66778     -7.01757         0.008783     -0.011178     -0.010016
     -0.64611     -8.66876     -7.06024        -0.003275      0.004240      0.002821
     -4.49666     -6.75343     -5.38056         0.091013      0.063543     -0.080889
      0.64852     -6.75440     -5.42323        -0.016395     -0.002558     -0.003060
     -2.82993    -10.12221     -3.99430        -0.004727      0.002929     -0.002667
      2.31525    -10.12319     -4.03697        -0.010916     -0.006670     -0.004239
     -2.02364     -6.42627     -5.98791         0.273465     -0.093266      0.081120
     -7.16882     -6.42529     -5.94524        -0.028477      0.010326     -0.005906
     -3.33068     -4.36313     -5.17850         0.035144      0.008845      0.008115
     -8.47586     -4.36215     -5.13583        -0.005564     -0.001353      0.003703
     -2.68161     -9.36155     -8.97835        -0.005427      0.003323      0.000075
     -7.82679     -9.36057     -8.93568        -0.011187     -0.001149      0.004961
     -4.60537    -10.74748     -7.99178         0.000103      0.004538     -0.001232
      0.53981    -10.74845     -8.03445         0.005543      0.001054     -0.000628
     -3.79540     -7.01876     -7.90709         0.044709      0.006007      0.004863
     -8.94058     -7.01778     -7.86442         0.003491     -0.009165     -0.003349
     -3.75636     -1.70001     -1.27109        -0.003734      0.012209      0.022291
     -8.90154     -1.69904     -1.22842         0.010078      0.007334     -0.004312
     -4.25673     -8.94252     -7.95672        -0.007001      0.015321      0.019489
      0.88845     -8.94349     -7.99939         0.025065     -0.003193      0.007301
     -2.29009     -2.83088     -4.53376         0.000634      0.014044      0.015865
     -7.43527     -2.82990     -4.49109         0.025061     -0.012688     -0.016266
     -3.77245     -7.18994     -1.72657        -0.007573      0.004214     -0.000037
      1.37273     -7.19092     -1.76923         0.002353      0.002815      0.000765
     -3.52428     -5.70210     -6.56287        -0.795496      0.077538     -0.033481
     -8.68946     -5.70112     -6.52004         0.071131      0.003666     -0.003996
     -6.28601     -8.37318     -4.69287         0.021233      0.020821     -0.009658
     -1.14083     -8.37416     -4.73554         0.010023     -0.039196      0.028166
     -1.08633     -4.89734     -1.21337        -0.008299     -0.003940      0.002766
     -6.23151     -4.89636     -1.17070        -0.003762     -0.001093     -0.005098
     -2.28972    -11.86852     -8.45391         0.020721     -0.034952      0.025451
     -7.43490    -11.86754     -8.41124         0.024715      0.022946     -0.016220
 -----------------------------------------------------------------------------------
    total drift:                               -0.003749     -0.004980      0.006629
```

## Frequencies at the wave vectors that the supercell holds, in THz

(0.500, 0.500, 0.000): 0.94 1.20 1.68 1.76 1.87 1.96 2.02 2.16 2.31 2.67 2.77 2.81 2.98 3.06 3.08 3.23 3.33 3.44 3.57 3.63 3.74 3.93 4.04 4.19 4.27 4.35 4.50 4.67 4.74 4.83 4.97 5.09 5.10 5.27 5.32 5.35 5.46 5.50 5.61 5.93 5.99 6.11 6.23 6.60 6.67 6.76 6.84 6.87 7.05 7.26 7.33 7.48 7.62 7.82 7.88 8.08 8.31 8.43 8.52 8.81 8.86 8.91 9.02 9.14 9.23 9.35 9.55 9.74 10.09 10.18 10.31 10.33 10.46 10.94 11.66 12.16 13.80 14.04 14.42 14.52 14.59 14.97 15.21 16.54 17.07 17.46 17.53 17.66 17.75 18.16 18.37 18.61 18.88 19.09 19.31 19.49 19.81 19.94 20.27 21.08 21.57 21.75
